# HSE06 under pressure for S1: NaCr3Cl8O

Its self-consistent runs, the preliminary ones and those for corrections included. Energies and band edges depend on the cutoff and k-points, and different programs and functionals share no zero. A gap that is reported also takes in k-points off these meshes
| Program | Functional | Cutoff (eV) | Cell | Å³/atom | k-points | Energy (eV) | Band edges on its mesh (eV) | Pressure (GPa) | Largest force (eV/Å) |
| --- | --- | --- | --- | --- | --- | --- | --- | --- | --- |
| Our DFT code | r2scan+rvv10 (spin) | 500 | Na2Cr6O2Cl16 | 20.664 | 38 | −41768.53097 | 4.3695 6.1164 | 0.031 | 0.0014 |
| Our DFT code | r2scan+rvv10 (spin) | 500 | Na2Cr6O2Cl16 | 20.872 | 38 | −41768.52489 | 4.2604 6.0078 | −0.150 | 0.0013 |
| Our DFT code | r2scan+rvv10 (spin) | 500 | Na2Cr6O2Cl16 | 20.872 | 38 | −41768.51909 | 4.2514 5.9776 | −0.329 | 0.0013 |
| Our DFT code | r2scan+rvv10 (spin) | 500 | Na2Cr6O2Cl16 | 20.872 | 38 | −41768.51970 | 4.2516 5.9840 | −0.368 | 0.0012 |
| Our DFT code | r2scan+rvv10 (spin) | 500 | Na2Cr6O2Cl16 | 20.664 | 38 | −41768.52186 | 4.3714 6.0956 | 0.035 | 0.0017 |
| Our DFT code | r2scan+rvv10 (spin) | 500 | Na2Cr6O2Cl16 | 20.664 | 38 | −41768.52853 | 4.3681 6.1207 | 0.060 | 0.0009 |
| Our DFT code | r2scan+rvv10 (spin) | 500 | Na2Cr6O2Cl16 | 20.664 | 38 | −41768.52837 | 4.3691 6.1205 | 0.053 | 0.0014 |
| Our DFT code | r2scan+rvv10 (spin) | 500 | Na2Cr6O2Cl16 | 20.255 | 38 | −41768.51241 | 4.6002 6.3560 | 0.586 | 0.0005 |
| Our DFT code | r2scan+rvv10 (spin) | 500 | Na2Cr6O2Cl16 | 21.081 | 38 | −41768.51455 | 4.1455 5.8832 | −0.449 | 0.0019 |
| Our DFT code | r2scan+rvv10 (spin) | 500 | Na2Cr6O2Cl16 | 20.255 | 38 | −41768.51236 | 4.6003 6.3568 | 0.591 | 0.0005 |
| Our DFT code | r2scan+rvv10 (spin) | 500 | Na2Cr6O2Cl16 | 21.081 | 38 | −41768.51461 | 4.1453 5.8823 | −0.455 | 0.0019 |
| Our DFT code | hse06 (spin) | 500 | Na2Cr6O2Cl16 | 20.664 | 5 | −41684.25744 | 3.3142 6.5853 |  |  |
| Our DFT code | r2scan+rvv10 (spin) | 500 | Na2Cr6O2Cl16 | 20.255 | 38 | −41768.51236 | 4.6003 6.3568 |  |  |
| Our DFT code | r2scan+rvv10 (spin) | 500 | Na2Cr6O2Cl16 | 20.664 | 38 | −41768.53097 | 4.3695 6.1165 |  |  |
| Our DFT code | r2scan+rvv10 (spin) | 500 | Na2Cr6O2Cl16 | 21.081 | 38 | −41768.51461 | 4.1453 5.8823 |  |  |
| Our DFT code | hse06 (spin) | 500 | Na2Cr6O2Cl16 | 20.255 | 5 | −41684.14413 | 3.5384 6.8350 |  |  |
| Our DFT code | hse06 (spin) | 500 | Na2Cr6O2Cl16 | 20.664 | 5 | −41684.27057 | 3.3052 6.5966 |  |  |
| Our DFT code | hse06 (spin) | 500 | Na2Cr6O2Cl16 | 21.081 | 5 | −41684.36122 | 3.0786 6.3639 |  |  |
